# Thermal expansion and heat capacity: NaZn6Cu6Ag5I24, polymorph S764

The nominal charges in NaZn6Cu6Ag5I24 are Na +1, Zn +2, Cu +1, Ag +1 and I -1.

Thermal expansion and heat capacity of polymorph S764, from harmonic phonons in the learned potential
| At 300 K | Value | Error bar | The bar covers |
| --- | --- | --- | --- |
| Volume expansion, first order (10⁻⁶/K) | 59.6 | ±4.7 | supercell, mesh and strain; the two theories |
| Volume expansion, quasi-harmonic over volume (10⁻⁶/K) | 64.3 | ±4.7 | the two theories; the fit's range |
| Grüneisen parameter, αBV/Cv | 1.01 | ±0.08 | supercell, mesh and strain; the two theories |
| Cp (J/(K mol of atoms)) | 24.83 | ±0.07 | supercell, mesh and strain; the expansion's bar |
| Vibrational entropy (J/(K mol of atoms)) | 49.51 | ±0.04 | supercell, mesh and strain |
| Static bulk modulus (GPa) | 20.9 | ±0.1 | supercell, mesh and strain |
| Bulk modulus, quasi-harmonic over volume (GPa) | 18.8 | ±0.1 | the fit's range |
| Cp (J/(g K)) | 0.238 | ±0.001 | supercell, mesh and strain; the expansion's bar |
| Debye temperature of the hot limit, from the mean square frequency (K) | 203 | not calculated | nothing |

Linear expansion of S764 at 300 K, to first order (10⁻⁶/K)
| Run | Along a | Along b | Along c | Least principal value | Middle | Greatest |
| --- | --- | --- | --- | --- | --- | --- |
| Main | 11.7 | 20.6 | 24.1 | 11.3 | 21.3 | 27.1 |
| Repeated with other settings | 14.7 | 20.6 | 22.6 | 14.4 | 19.5 | 25.9 |

Against temperature
| T (K) | Volume expansion, first order (10⁻⁶/K) | Volume expansion, quasi-harmonic over volume (10⁻⁶/K) | Cp, first order (J/(g K)) | Bulk modulus, quasi-harmonic over volume (GPa) |
| --- | --- | --- | --- | --- |
| 100 | 50.1 | 51.5 | 0.200 | 20.2 |
| 200 | 57.9 | 60.9 | 0.230 | 19.5 |
| 300 | 59.6 | 64.3 | 0.238 | 18.8 |
| 400 | 60.3 | 66.7 | 0.242 | 18.1 |
| 600 | 60.7 | 70.9 | 0.247 | 16.8 |
| 900 | 60.9 | 77.5 | 0.252 | 14.9 |

Sources of the error bar on the first-order volume expansion of S764, added in quadrature
| Source | Arithmetic | Change (10⁻⁶/K) |
| --- | --- | --- |
| supercell, mesh and strain | 59.87 − 59.65 | 0.22 |
| the two theories | 64.32 − 59.65 | 4.67 |

Limits and warnings
No bar covers anharmonicity beyond the quasi-harmonic level or the functional's error.
In S764 52% of the rms force at 600 K isn't harmonic, so its values at that temperature and above are rough.
For Cu in S764 51% of the rms force isn't harmonic at 300 K, so that element's motion is rough from there.
No separate long-range electric term is added to the phonons, so the splitting of longitudinal from transverse optical modes is missing at Γ and rough near it.
Values above room temperature assume that the phase survives.

Wall time and hardware
The relaxation and the phonons at rest, under strain and at each volume, with their tests, in the learned potential, for S764 (42 atoms in the cell): 11 s on one H100 and 20 CPU cores, both shared with up to five other calculations.
